# Ordering by a cluster expansion and Monte Carlo: Dy3V3Pb2F32

DFT here is VASP in r²SCAN+rVV10.

## The cells

The lattice of Dy3V3Pb2F32 (F1), in its primitive cell (Å, degrees and fractional coordinates), with the shared sites' fillings Dy 0.6, Pb 0.4
P1; a 5.359, b 7.176, c 14.207, α 89.9, β 85.4, γ 78.9
F 0.224 0.430 0.732
F 0.507 0.711 0.356
F 0.009 0.742 0.331
F 0.880 0.792 0.680
F 0.352 0.326 0.893
F 0.841 0.685 0.933
F 0.854 0.045 0.171
F 0.655 0.020 0.415
F 0.114 0.955 0.464
F 0.304 0.401 0.298
F 0.074 0.125 0.712
F 0.972 0.375 0.056
F 0.741 0.113 0.978
F 0.433 0.738 0.727
F 0.401 0.004 0.237
F 0.777 0.160 0.568
F 0.497 0.917 0.581
F 0.373 0.614 0.555
F 0.184 0.024 0.871
F 0.863 0.668 0.514
F 0.833 0.477 0.232
F 0.742 0.472 0.648
F 0.108 0.314 0.474
F 0.259 0.042 0.062
F 0.522 0.118 0.756
F 0.445 0.359 0.106
F 0.983 0.169 0.329
F 0.636 0.370 0.435
F 0.598 0.711 0.100
F 0.065 0.715 0.124
F 0.896 0.345 0.850
F 0.352 0.670 0.945
V 0.220 0.228 0.793
V 0.646 0.710 0.629
V 0.868 0.150 0.451
Dy/Pb 0.144 0.246 0.182
Dy/Pb 0.647 0.447 0.983
Dy/Pb 0.241 0.567 0.423
Dy/Pb 0.032 0.879 0.998
Dy/Pb 0.729 0.783 0.228

The last line of VASP's OSZICAR on the fine mesh, in eV for the primitive cell
F1-1, 40 atoms: 1 F= -.47139117E+03 E0= -.47139117E+03  d E =-.313932E-18
F1-2, 40 atoms: 1 F= -.47118302E+03 E0= -.47118302E+03  d E =-.358683-145
O3, 40 atoms: 1 F= -.47113245E+03 E0= -.47113245E+03  d E =-.174738E-57
O4, 40 atoms: 1 F= -.47086300E+03 E0= -.47086300E+03  d E =-.170638E-32
O5, 40 atoms: 1 F= -.47073153E+03 E0= -.47073153E+03  d E =-.279910E-29
O6, 40 atoms: 1 F= -.47070234E+03 E0= -.47070234E+03  d E =-.608577E-32
O7, 40 atoms: 1 F= -.47066028E+03 E0= -.47066028E+03  d E =-.446498-102
O8, 40 atoms: 1 F= -.47025972E+03 E0= -.47025972E+03  d E =-.410971E-74
O9, 40 atoms: 1 F= -.47022442E+03 E0= -.47022442E+03  d E =-.333315E-27
F1-SQS, 40 atoms: 1 F= -.47019668E+03 E0= -.47019668E+03  d E =-.177391E-62

Orderings in DFT, in meV per atom from the lowest. Those without an earlier name are named O with their rank
| Ordering | Atoms | Space group | Volume (Å³/atom) | Gap in r²SCAN+rVV10 (eV) | DFT | Predicted with it left out |
| --- | --- | --- | --- | --- | --- | --- |
| F1-1 | 40 | P1 | 13.19 | 2.860 | 0.00 | 1.32 |
| F1-2 | 40 | P1 | 13.23 | 2.864 | 5.20 | 5.79 |
| O3 | 40 | P1 | 12.96 | 2.631 | 6.47 | 6.62 |
| O4 | 40 | P1 | 13.08 | 2.229 | 13.20 | 11.53 |
| O5 | 40 | P1 | 12.98 | 2.587 | 16.49 | 15.22 |
| O6 | 40 | P1 | 13.13 | 2.375 | 17.22 | 17.10 |
| O7 | 40 | P1 | 12.89 | 2.103 | 18.27 | 18.26 |
| O8 | 40 | P1 | 12.84 | 1.871 | 28.29 | 30.66 |
| O9 | 40 | P1 | 12.98 | 1.860 | 29.17 | 28.72 |
| F1-SQS | 40 | P1 | 13.07 | 1.555 | 29.86 | 29.13 |

## The lowest new orderings as DFT relaxed them

O3: a 5.267, b 7.015, c 14.309, α 88.3, β 85.7, γ 79.5
F 0.240 0.407 0.721
F 0.520 0.716 0.351
F 0.996 0.770 0.327
F 0.894 0.776 0.675
F 0.357 0.335 0.887
F 0.832 0.677 0.920
F 0.857 0.044 0.164
F 0.635 0.019 0.423
F 0.114 0.935 0.464
F 0.278 0.413 0.296
F 0.090 0.092 0.712
F 0.973 0.408 0.048
F 0.732 0.133 0.976
F 0.452 0.715 0.737
F 0.404 0.004 0.238
F 0.787 0.144 0.569
F 0.483 0.913 0.592
F 0.390 0.598 0.564
F 0.180 0.020 0.878
F 0.850 0.657 0.517
F 0.788 0.477 0.226
F 0.755 0.448 0.657
F 0.115 0.295 0.472
F 0.255 0.063 0.060
F 0.544 0.095 0.763
F 0.461 0.388 0.096
F 0.970 0.161 0.328
F 0.643 0.368 0.435
F 0.646 0.768 0.087
F 0.100 0.700 0.145
F 0.896 0.338 0.839
F 0.343 0.666 0.956
V 0.232 0.206 0.791
V 0.641 0.691 0.633
V 0.869 0.143 0.452
Dy 0.147 0.265 0.179
Pb 0.655 0.440 0.967
Dy 0.229 0.577 0.426
Dy 0.011 0.876 0.015
Pb 0.728 0.782 0.227
Energy 6.47 meV per atom.

O4: a 5.300, b 7.039, c 14.317, α 88.1, β 85.6, γ 79.4
F 0.245 0.394 0.710
F 0.504 0.713 0.342
F 0.987 0.762 0.331
F 0.895 0.768 0.676
F 0.354 0.341 0.879
F 0.843 0.685 0.921
F 0.851 0.071 0.174
F 0.638 0.013 0.422
F 0.113 0.933 0.465
F 0.279 0.400 0.291
F 0.093 0.078 0.713
F 0.969 0.414 0.058
F 0.730 0.127 0.979
F 0.451 0.708 0.735
F 0.399 0.019 0.239
F 0.785 0.142 0.569
F 0.490 0.909 0.590
F 0.393 0.599 0.560
F 0.189 0.022 0.880
F 0.855 0.653 0.516
F 0.815 0.475 0.231
F 0.752 0.444 0.654
F 0.111 0.294 0.472
F 0.248 0.072 0.066
F 0.543 0.091 0.762
F 0.452 0.385 0.108
F 0.976 0.157 0.330
F 0.638 0.363 0.433
F 0.641 0.776 0.091
F 0.094 0.727 0.147
F 0.909 0.334 0.835
F 0.340 0.676 0.963
V 0.231 0.206 0.788
V 0.643 0.688 0.633
V 0.868 0.139 0.452
Pb 0.147 0.268 0.176
Dy 0.652 0.441 0.965
Dy 0.230 0.571 0.428
Dy 0.004 0.874 0.006
Pb 0.733 0.794 0.227
Energy 13.20 meV per atom.

O5: a 5.265, b 6.989, c 14.346, α 89.3, β 86.1, γ 80.3
F 0.239 0.407 0.724
F 0.497 0.704 0.345
F 0.989 0.737 0.336
F 0.896 0.773 0.681
F 0.362 0.339 0.890
F 0.839 0.679 0.915
F 0.857 0.076 0.158
F 0.627 0.002 0.424
F 0.102 0.929 0.469
F 0.286 0.395 0.287
F 0.089 0.090 0.712
F 0.984 0.423 0.046
F 0.736 0.146 0.980
F 0.449 0.718 0.740
F 0.388 0.030 0.231
F 0.775 0.152 0.567
F 0.491 0.906 0.594
F 0.394 0.588 0.567
F 0.179 0.022 0.879
F 0.856 0.642 0.524
F 0.821 0.463 0.220
F 0.748 0.444 0.666
F 0.114 0.286 0.465
F 0.262 0.084 0.057
F 0.540 0.097 0.765
F 0.455 0.403 0.100
F 0.958 0.137 0.327
F 0.639 0.357 0.430
F 0.662 0.768 0.081
F 0.110 0.734 0.145
F 0.901 0.337 0.842
F 0.345 0.674 0.956
V 0.229 0.206 0.792
V 0.644 0.686 0.637
V 0.861 0.133 0.450
Pb 0.146 0.266 0.174
Pb 0.654 0.451 0.969
Dy 0.233 0.570 0.429
Dy 0.006 0.877 0.014
Dy 0.728 0.795 0.229
Energy 16.49 meV per atom.

O6: a 5.307, b 7.224, c 14.035, α 91.9, β 85.5, γ 78.7
F 0.210 0.459 0.755
F 0.535 0.699 0.362
F 0.041 0.747 0.319
F 0.879 0.808 0.681
F 0.360 0.338 0.909
F 0.877 0.672 0.930
F 0.867 0.021 0.149
F 0.645 0.014 0.420
F 0.108 0.948 0.465
F 0.295 0.390 0.296
F 0.090 0.147 0.708
F 0.963 0.332 0.042
F 0.736 0.063 0.958
F 0.436 0.758 0.739
F 0.398 0.995 0.235
F 0.771 0.163 0.573
F 0.484 0.926 0.589
F 0.389 0.614 0.568
F 0.197 0.043 0.872
F 0.854 0.665 0.518
F 0.818 0.462 0.222
F 0.754 0.483 0.662
F 0.099 0.301 0.470
F 0.300 0.024 0.053
F 0.536 0.148 0.757
F 0.449 0.351 0.095
F 0.957 0.151 0.325
F 0.627 0.360 0.439
F 0.591 0.693 0.091
F 0.079 0.680 0.108
F 0.872 0.345 0.857
F 0.367 0.692 0.931
V 0.228 0.239 0.799
V 0.636 0.716 0.634
V 0.864 0.146 0.453
Dy 0.147 0.237 0.184
Pb 0.638 0.471 0.985
Dy 0.236 0.574 0.425
Pb 0.031 0.882 0.005
Dy 0.728 0.769 0.232
Energy 17.22 meV per atom.

O7: a 5.289, b 7.073, c 14.005, α 89.4, β 86.1, γ 80.6
F 0.239 0.423 0.728
F 0.494 0.727 0.371
F 1.000 0.750 0.343
F 0.896 0.794 0.686
F 0.354 0.310 0.892
F 0.849 0.692 0.909
F 0.857 0.043 0.169
F 0.624 0.040 0.412
F 0.078 0.963 0.486
F 0.304 0.407 0.304
F 0.089 0.118 0.693
F 0.988 0.394 0.047
F 0.740 0.098 0.978
F 0.442 0.735 0.734
F 0.384 0.995 0.230
F 0.721 0.185 0.568
F 0.508 0.897 0.578
F 0.385 0.584 0.562
F 0.161 0.006 0.861
F 0.877 0.654 0.521
F 0.824 0.471 0.233
F 0.752 0.464 0.662
F 0.128 0.306 0.486
F 0.245 0.041 0.045
F 0.529 0.104 0.755
F 0.464 0.365 0.107
F 0.004 0.156 0.336
F 0.677 0.388 0.426
F 0.665 0.736 0.077
F 0.110 0.713 0.135
F 0.898 0.328 0.840
F 0.330 0.676 0.949
V 0.219 0.211 0.788
V 0.658 0.702 0.638
V 0.854 0.155 0.453
Dy 0.140 0.250 0.176
Dy 0.646 0.442 0.974
Pb 0.235 0.564 0.429
Pb 0.003 0.858 0.006
Dy 0.721 0.781 0.229
Energy 18.27 meV per atom.

O8: a 5.225, b 7.063, c 14.146, α 89.2, β 86.1, γ 80.3
F 0.245 0.411 0.724
F 0.493 0.722 0.368
F 0.990 0.745 0.344
F 0.900 0.782 0.685
F 0.353 0.321 0.890
F 0.834 0.672 0.909
F 0.857 0.047 0.161
F 0.615 0.032 0.417
F 0.088 0.956 0.481
F 0.299 0.403 0.303
F 0.091 0.104 0.700
F 0.990 0.413 0.044
F 0.742 0.142 0.978
F 0.442 0.725 0.734
F 0.393 0.008 0.236
F 0.734 0.174 0.568
F 0.501 0.897 0.582
F 0.379 0.585 0.560
F 0.165 0.011 0.868
F 0.871 0.652 0.520
F 0.813 0.466 0.230
F 0.751 0.456 0.659
F 0.129 0.301 0.482
F 0.262 0.062 0.051
F 0.538 0.096 0.760
F 0.464 0.391 0.101
F 0.987 0.152 0.333
F 0.668 0.383 0.428
F 0.658 0.748 0.078
F 0.110 0.716 0.145
F 0.892 0.332 0.836
F 0.337 0.660 0.949
V 0.224 0.206 0.790
V 0.656 0.696 0.637
V 0.853 0.147 0.452
Dy 0.146 0.252 0.175
Pb 0.655 0.448 0.971
Pb 0.234 0.561 0.427
Dy 0.007 0.872 0.013
Dy 0.722 0.777 0.227
Energy 28.29 meV per atom.

O9: a 5.286, b 7.110, c 14.065, α 88.6, β 85.7, γ 80.1
F 0.245 0.407 0.720
F 0.490 0.723 0.361
F 0.997 0.741 0.346
F 0.901 0.781 0.687
F 0.341 0.307 0.887
F 0.833 0.668 0.906
F 0.846 0.083 0.189
F 0.635 0.034 0.411
F 0.077 0.956 0.491
F 0.314 0.399 0.301
F 0.098 0.101 0.692
F 0.974 0.421 0.053
F 0.739 0.122 0.985
F 0.442 0.724 0.731
F 0.385 0.027 0.229
F 0.714 0.185 0.568
F 0.516 0.893 0.577
F 0.384 0.585 0.557
F 0.163 1.000 0.862
F 0.879 0.648 0.521
F 0.855 0.467 0.234
F 0.753 0.457 0.660
F 0.127 0.303 0.489
F 0.228 0.068 0.052
F 0.534 0.091 0.756
F 0.449 0.382 0.113
F 0.023 0.156 0.343
F 0.675 0.383 0.424
F 0.651 0.759 0.083
F 0.096 0.746 0.144
F 0.895 0.315 0.832
F 0.330 0.658 0.951
V 0.221 0.200 0.785
V 0.666 0.696 0.637
V 0.859 0.149 0.455
Pb 0.139 0.256 0.168
Dy 0.645 0.433 0.965
Pb 0.245 0.553 0.426
Dy 0.995 0.852 0.999
Dy 0.730 0.794 0.228
Energy 29.17 meV per atom.

## Every temperature

Canonical Monte Carlo (mchammer), cooling 16 boxes of 12×6×4 cells with 1440 shared sites, for about 241 kept sweeps at each temperature. Energies are from the lowest ordering in DFT, and ± is the standard error over the boxes. Vibrations are left out. The random limit has 19.23 meV per atom (its height over the lowest ordering's fitted energy varies by ± 0.71 between refits), and an entropy of 0.0841 k per atom, from which the rest is integrated. Its error grows on cooling, and can take it below zero
| T (K) | Energy (meV/atom) | Heat capacity (k per shared site) | Entropy (k/atom) | Free energy (meV/atom) |
| --- | --- | --- | --- | --- |
| 40000 | 18.33 ± 0.01 | 0.002 ± 0.000 | 0.0840 | −271.20 |
| 16000 | 17.05 ± 0.01 | 0.012 ± 0.000 | 0.0833 | −97.86 |
| 9000 | 15.42 ± 0.01 | 0.039 ± 0.001 | 0.0817 | −47.95 |
| 6000 | 13.65 ± 0.01 | 0.077 ± 0.003 | 0.0789 | −27.12 |
| 4000 | 11.19 ± 0.01 | 0.159 ± 0.004 | 0.0729 | −13.94 |
| 3000 | 9.05 ± 0.02 | 0.234 ± 0.011 | 0.0657 | −7.92 |
| 2400 | 7.23 ± 0.02 | 0.335 ± 0.011 | 0.0577 | −4.71 |
| 2000 | 5.61 ± 0.01 | 0.419 ± 0.011 | 0.0491 | −2.86 |
| 1913 | 5.19 ± 0.00 | 0.422 ± 0.009 | 0.0466 | −2.50 |
| 1839 | 4.84 ± 0.01 | 0.448 ± 0.010 | 0.0445 | −2.21 |
| 1766 | 4.48 ± 0.01 | 0.469 ± 0.012 | 0.0422 | −1.93 |
| 1700 | 4.15 ± 0.01 | 0.484 ± 0.010 | 0.0400 | −1.70 |
| 1619 | 3.74 ± 0.01 | 0.464 ± 0.008 | 0.0370 | −1.43 |
| 1545 | 3.34 ± 0.01 | 0.490 ± 0.011 | 0.0341 | −1.20 |
| 1450 | 2.83 ± 0.01 | 0.486 ± 0.013 | 0.0302 | −0.94 |
| 1398 | 2.54 ± 0.01 | 0.484 ± 0.008 | 0.0278 | −0.81 |
| 1324 | 2.14 ± 0.01 | 0.476 ± 0.014 | 0.0244 | −0.64 |
| 1251 | 1.77 ± 0.01 | 0.438 ± 0.010 | 0.0210 | −0.50 |
| 1200 | 1.53 ± 0.01 | 0.392 ± 0.018 | 0.0188 | −0.41 |
| 1050 | 0.89 ± 0.01 | 0.318 ± 0.014 | 0.0122 | −0.21 |
| 900 | 0.44 ± 0.01 | 0.199 ± 0.023 | 0.0067 | −0.08 |
| 780 | 0.21 ± 0.02 | 0.094 ± 0.023 | 0.0036 | −0.03 |
| 680 | 0.08 ± 0.01 | 0.039 ± 0.008 | 0.0016 | −0.01 |
| 600 | 0.03 ± 0.01 | 0.010 ± 0.003 | 0.0006 | 0.00 |
| 520 | 0.02 ± 0.01 | 0.008 ± 0.003 | 0.0003 | 0.00 |
| 450 | 0.01 ± 0.00 | 0.005 ± 0.004 | 0.0000 | 0.00 |
| 390 | 0.00 ± 0.00 | 0.004 ± 0.003 | 0.0000 | 0.00 |
| 340 | 0.00 ± 0.00 | 0.003 ± 0.003 | −0.0001 | 0.00 |
| 300 | 0.00 ± 0.00 | 0.000 ± 0.000 | −0.0002 | 0.00 |
| 260 | 0.00 ± 0.00 | 0.000 ± 0.000 | −0.0002 | 0.00 |
| 225 | 0.00 ± 0.00 | 0.000 ± 0.000 | −0.0002 | 0.00 |
| 195 | 0.00 ± 0.00 | 0.000 ± 0.000 | −0.0002 | 0.00 |
| 170 | 0.00 ± 0.00 | 0.000 ± 0.000 | −0.0002 | 0.00 |
| 145 | 0.00 ± 0.00 | 0.000 ± 0.000 | −0.0002 | 0.00 |
| 125 | 0.00 ± 0.00 | 0.000 ± 0.000 | −0.0002 | 0.00 |
| 105 | 0.00 ± 0.00 | 0.000 ± 0.000 | −0.0002 | 0.00 |
| 90 | 0.00 ± 0.00 | 0.000 ± 0.000 | −0.0002 | 0.00 |
| 75 | 0.00 ± 0.00 | 0.000 ± 0.000 | −0.0002 | 0.00 |
| 62 | 0.00 ± 0.00 | 0.000 ± 0.000 | −0.0002 | 0.00 |
| 50 | 0.00 ± 0.00 | 0.000 ± 0.000 | −0.0002 | 0.00 |
| 40 | 0.00 ± 0.00 | 0.000 ± 0.000 | −0.0002 | 0.00 |

Order of Dy/Pb in those boxes. α is the Warren–Cowley parameter of a shell, with its number of neighbours: negative where unlike neighbours are commoner than by chance. The strongest wave's share of the occupations' variance, and the correlation beyond a quarter of the box along each axis (a root mean square), are near 0 without long-range order. Both leave out the order that comes from each element's preference for kinds of site, which the next table has, so they are also 0 in a crystal that is fully ordered in that way
| T (K) | α at 3.66 Å (0.4) | α at 3.87 Å (0.4) | α at 4.18 Å (4.8) | α at 5.15 Å (0.8) | α at 5.39 Å (2.8) | Strongest wave | Far along a | Far along b | Far along c |
| --- | --- | --- | --- | --- | --- | --- | --- | --- | --- |
| 40000 | −0.034 | −0.027 | −0.014 | −0.010 | −0.004 | 0.018 | 0.03 | 0.03 | 0.03 |
| 16000 | −0.073 | −0.055 | −0.034 | −0.031 | −0.003 | 0.018 | 0.03 | 0.03 | 0.03 |
| 9000 | −0.120 | −0.101 | −0.062 | −0.047 | 0.009 | 0.018 | 0.03 | 0.03 | 0.03 |
| 6000 | −0.144 | −0.152 | −0.094 | −0.054 | 0.029 | 0.017 | 0.03 | 0.03 | 0.03 |
| 4000 | −0.145 | −0.228 | −0.148 | −0.051 | 0.076 | 0.016 | 0.03 | 0.03 | 0.03 |
| 3000 | −0.069 | −0.311 | −0.204 | −0.043 | 0.129 | 0.015 | 0.02 | 0.02 | 0.02 |
| 2400 | 0.056 | −0.404 | −0.259 | −0.034 | 0.181 | 0.013 | 0.02 | 0.02 | 0.02 |
| 2000 | 0.220 | −0.513 | −0.315 | −0.029 | 0.230 | 0.011 | 0.02 | 0.02 | 0.02 |
| 1913 | 0.270 | −0.543 | −0.329 | −0.029 | 0.243 | 0.011 | 0.02 | 0.02 | 0.02 |
| 1839 | 0.316 | −0.574 | −0.343 | −0.030 | 0.255 | 0.010 | 0.02 | 0.02 | 0.02 |
| 1766 | 0.363 | −0.606 | −0.357 | −0.029 | 0.267 | 0.010 | 0.01 | 0.01 | 0.02 |
| 1700 | 0.406 | −0.632 | −0.369 | −0.030 | 0.276 | 0.009 | 0.01 | 0.01 | 0.01 |
| 1619 | 0.464 | −0.671 | −0.386 | −0.031 | 0.290 | 0.008 | 0.01 | 0.01 | 0.01 |
| 1545 | 0.521 | −0.712 | −0.403 | −0.033 | 0.302 | 0.008 | 0.01 | 0.01 | 0.01 |
| 1450 | 0.594 | −0.762 | −0.424 | −0.035 | 0.318 | 0.006 | 0.01 | 0.01 | 0.01 |
| 1398 | 0.638 | −0.794 | −0.437 | −0.036 | 0.328 | 0.006 | 0.01 | 0.01 | 0.01 |
| 1324 | 0.696 | −0.837 | −0.455 | −0.037 | 0.340 | 0.005 | 0.01 | 0.01 | 0.01 |
| 1251 | 0.751 | −0.877 | −0.472 | −0.038 | 0.352 | 0.004 | 0.01 | 0.01 | 0.01 |
| 1200 | 0.786 | −0.904 | −0.483 | −0.039 | 0.359 | 0.004 | 0.01 | 0.01 | 0.01 |
| 1050 | 0.879 | −0.978 | −0.515 | −0.041 | 0.379 | 0.002 | 0.00 | 0.00 | 0.00 |
| 900 | 0.942 | −1.032 | −0.538 | −0.042 | 0.393 | 0.001 | 0.00 | 0.00 | 0.00 |
| 780 | 0.972 | −1.058 | −0.550 | −0.042 | 0.399 | 0.000 | 0.00 | 0.00 | 0.00 |
| 680 | 0.989 | −1.073 | −0.558 | −0.042 | 0.403 | 0.000 | 0.00 | 0.00 | 0.00 |
| 600 | 0.996 | −1.080 | −0.561 | −0.042 | 0.404 | 0.000 | 0.00 | 0.00 | 0.00 |
| 520 | 0.998 | −1.081 | −0.561 | −0.042 | 0.404 | 0.000 | 0.00 | 0.00 | 0.00 |
| 450 | 0.999 | −1.082 | −0.562 | −0.042 | 0.405 | 0.000 | 0.00 | 0.00 | 0.00 |
| 390 | 0.999 | −1.083 | −0.562 | −0.042 | 0.405 | 0.000 | 0.00 | 0.00 | 0.00 |
| 340 | 1.000 | −1.083 | −0.562 | −0.042 | 0.405 | 0.000 | 0.00 | 0.00 | 0.00 |
| 300 | 1.000 | −1.083 | −0.562 | −0.042 | 0.405 | 0.000 | 0.00 | 0.00 | 0.00 |
| 260 | 1.000 | −1.083 | −0.562 | −0.042 | 0.405 | 0.000 | 0.00 | 0.00 | 0.00 |
| 225 | 1.000 | −1.083 | −0.562 | −0.042 | 0.405 | 0.000 | 0.00 | 0.00 | 0.00 |
| 195 | 1.000 | −1.083 | −0.562 | −0.042 | 0.405 | 0.000 | 0.00 | 0.00 | 0.00 |
| 170 | 1.000 | −1.083 | −0.562 | −0.042 | 0.405 | 0.000 | 0.00 | 0.00 | 0.00 |
| 145 | 1.000 | −1.083 | −0.562 | −0.042 | 0.405 | 0.000 | 0.00 | 0.00 | 0.00 |
| 125 | 1.000 | −1.083 | −0.562 | −0.042 | 0.405 | 0.000 | 0.00 | 0.00 | 0.00 |
| 105 | 1.000 | −1.083 | −0.562 | −0.042 | 0.405 | 0.000 | 0.00 | 0.00 | 0.00 |
| 90 | 1.000 | −1.083 | −0.562 | −0.042 | 0.405 | 0.000 | 0.00 | 0.00 | 0.00 |
| 75 | 1.000 | −1.083 | −0.562 | −0.042 | 0.405 | 0.000 | 0.00 | 0.00 | 0.00 |
| 62 | 1.000 | −1.083 | −0.562 | −0.042 | 0.405 | 0.000 | 0.00 | 0.00 | 0.00 |
| 50 | 1.000 | −1.083 | −0.562 | −0.042 | 0.405 | 0.000 | 0.00 | 0.00 | 0.00 |
| 40 | 1.000 | −1.083 | −0.562 | −0.042 | 0.405 | 0.000 | 0.00 | 0.00 | 0.00 |

The three sizes side by side, as 6×4×2 / 6×6×4 / 12×6×4 cells, with about 2667 / 830 / 241 kept sweeps at each temperature. A larger box whose energy stays above a smaller one's may have fallen out of equilibrium, and its entropy is then too high
| T (K) | Energy (meV/atom) | Heat capacity (k per shared site) | Strongest wave of Dy/Pb |
| --- | --- | --- | --- |
| 40000 | 18.28 / 18.35 / 18.33 | 0.00 / 0.00 / 0.00 | 0.08 / 0.03 / 0.02 |
| 16000 | 16.99 / 17.02 / 17.05 | 0.01 / 0.01 / 0.01 | 0.08 / 0.03 / 0.02 |
| 9000 | 15.37 / 15.39 / 15.42 | 0.04 / 0.04 / 0.04 | 0.08 / 0.03 / 0.02 |
| 6000 | 13.58 / 13.64 / 13.65 | 0.08 / 0.08 / 0.08 | 0.08 / 0.03 / 0.02 |
| 4000 | 11.19 / 11.20 / 11.19 | 0.16 / 0.16 / 0.16 | 0.08 / 0.03 / 0.02 |
| 3000 | 9.01 / 9.04 / 9.05 | 0.25 / 0.24 / 0.23 | 0.07 / 0.03 / 0.01 |
| 2400 | 7.14 / 7.21 / 7.23 | 0.32 / 0.34 / 0.34 | 0.06 / 0.02 / 0.01 |
| 2000 | 5.55 / 5.58 / 5.61 | 0.41 / 0.40 / 0.42 | 0.05 / 0.02 / 0.01 |
| 1913 | 5.17 / 5.20 / 5.19 | 0.43 / 0.44 / 0.42 | 0.05 / 0.02 / 0.01 |
| 1839 | 4.77 / 4.84 / 4.84 | 0.45 / 0.45 / 0.45 | 0.04 / 0.02 / 0.01 |
| 1766 | 4.42 / 4.47 / 4.48 | 0.44 / 0.47 / 0.47 | 0.04 / 0.02 / 0.01 |
| 1700 | 4.10 / 4.14 / 4.15 | 0.47 / 0.47 / 0.48 | 0.04 / 0.02 / 0.01 |
| 1619 | 3.70 / 3.72 / 3.74 | 0.50 / 0.49 / 0.46 | 0.04 / 0.01 / 0.01 |
| 1545 | 3.26 / 3.33 / 3.34 | 0.51 / 0.49 / 0.49 | 0.03 / 0.01 / 0.01 |
| 1450 | 2.74 / 2.81 / 2.83 | 0.49 / 0.50 / 0.49 | 0.03 / 0.01 / 0.01 |
| 1398 | 2.45 / 2.52 / 2.54 | 0.50 / 0.48 / 0.48 | 0.02 / 0.01 / 0.01 |
| 1324 | 2.07 / 2.13 / 2.14 | 0.50 / 0.49 / 0.48 | 0.02 / 0.01 / 0.00 |
| 1251 | 1.74 / 1.76 / 1.77 | 0.48 / 0.47 / 0.44 | 0.02 / 0.01 / 0.00 |
| 1200 | 1.46 / 1.50 / 1.53 | 0.45 / 0.46 / 0.39 | 0.01 / 0.01 / 0.00 |
| 1050 | 0.79 / 0.88 / 0.89 | 0.35 / 0.35 / 0.32 | 0.01 / 0.00 / 0.00 |
| 900 | 0.37 / 0.40 / 0.44 | 0.26 / 0.21 / 0.20 | 0.00 / 0.00 / 0.00 |
| 780 | 0.10 / 0.15 / 0.21 | 0.11 / 0.12 / 0.09 | 0.00 / 0.00 / 0.00 |
| 680 | 0.04 / 0.06 / 0.08 | 0.05 / 0.05 / 0.04 | 0.00 / 0.00 / 0.00 |
| 600 | 0.01 / 0.03 / 0.03 | 0.02 / 0.02 / 0.01 | 0.00 / 0.00 / 0.00 |
| 520 | 0.00 / 0.00 / 0.02 | 0.00 / 0.00 / 0.01 | 0.00 / 0.00 / 0.00 |
| 450 | 0.00 / 0.00 / 0.01 | 0.00 / 0.01 / 0.01 | 0.00 / 0.00 / 0.00 |
| 390 | 0.00 / 0.00 / 0.00 | 0.00 / 0.00 / 0.00 | 0.00 / 0.00 / 0.00 |
| 340 | 0.00 / 0.00 / 0.00 | 0.00 / 0.00 / 0.00 | 0.00 / 0.00 / 0.00 |
| 300 | 0.00 / 0.00 / 0.00 | 0.00 / 0.00 / 0.00 | 0.00 / 0.00 / 0.00 |
| 260 | 0.00 / 0.00 / 0.00 | 0.00 / 0.00 / 0.00 | 0.00 / 0.00 / 0.00 |
| 225 | 0.00 / 0.00 / 0.00 | 0.00 / 0.00 / 0.00 | 0.00 / 0.00 / 0.00 |
| 195 | 0.00 / 0.00 / 0.00 | 0.00 / 0.00 / 0.00 | 0.00 / 0.00 / 0.00 |
| 170 | 0.00 / 0.00 / 0.00 | 0.00 / 0.00 / 0.00 | 0.00 / 0.00 / 0.00 |
| 145 | 0.00 / 0.00 / 0.00 | 0.00 / 0.00 / 0.00 | 0.00 / 0.00 / 0.00 |
| 125 | 0.00 / 0.00 / 0.00 | 0.00 / 0.00 / 0.00 | 0.00 / 0.00 / 0.00 |
| 105 | 0.00 / 0.00 / 0.00 | 0.00 / 0.00 / 0.00 | 0.00 / 0.00 / 0.00 |
| 90 | 0.00 / 0.00 / 0.00 | 0.00 / 0.00 / 0.00 | 0.00 / 0.00 / 0.00 |
| 75 | 0.00 / 0.00 / 0.00 | 0.00 / 0.00 / 0.00 | 0.00 / 0.00 / 0.00 |
| 62 | 0.00 / 0.00 / 0.00 | 0.00 / 0.00 / 0.00 | 0.00 / 0.00 / 0.00 |
| 50 | 0.00 / 0.00 / 0.00 | 0.00 / 0.00 / 0.00 | 0.00 / 0.00 / 0.00 |
| 40 | 0.00 / 0.00 / 0.00 | 0.00 / 0.00 / 0.00 | 0.00 / 0.00 / 0.00 |
